# A pull to the peak of the stress for F1-1: Lu6GeAu

Its self-consistent runs, the preliminary ones and those for corrections included. Energies and band edges depend on the cutoff and k-points, and different programs and functionals share no zero
| Program | Functional | Cutoff (eV) | Cell | Å³/atom | k-points | Energy (eV) | Pressure (GPa) | Largest force (eV/Å) |
| --- | --- | --- | --- | --- | --- | --- | --- | --- |
| Our DFT code | r2scan+rvv10 | 500 | Lu24Au4Ge4 | 25.456 | 16 | −423646.01067 | −0.003 | 0.0066 |
| Our DFT code | r2scan+rvv10 | 500 | Lu24Au4Ge4 | 25.456 | 30 | −423646.00811 | −0.001 | 0.0124 |
| Our DFT code | r2scan+rvv10 | 500 | Lu24Au4Ge4 | 25.567 | 24 | −423645.98968 | −0.272 | 0.0009 |
| Our DFT code | r2scan+rvv10 | 500 | Lu24Au4Ge4 | 25.850 | 24 | −423645.95991 | −0.972 | 0.0020 |
| Our DFT code | r2scan+rvv10 | 500 | Lu24Au4Ge4 | 25.793 | 24 | −423645.96114 | −0.784 | 0.0007 |
| Our DFT code | r2scan+rvv10 | 500 | Lu24Au4Ge4 | 25.538 | 24 | −423645.99112 | −0.212 | 0.0011 |
| Our DFT code | r2scan+rvv10 | 500 | Lu24Au4Ge4 | 25.768 | 24 | −423645.75877 | −0.785 | 0.0007 |
| Our DFT code | r2scan+rvv10 | 500 | Lu24Au4Ge4 | 25.777 | 24 | −423645.75866 | −0.800 | 0.0012 |
| Our DFT code | r2scan+rvv10 | 500 | Lu24Au4Ge4 | 26.056 | 24 | −423645.09943 | −1.475 | 0.0010 |
| Our DFT code | r2scan+rvv10 | 500 | Lu24Au4Ge4 | 26.042 | 24 | −423645.09980 | −1.453 | 0.0007 |
| Our DFT code | r2scan+rvv10 | 500 | Lu24Au4Ge4 | 26.261 | 24 | −423644.12804 | −2.001 | 0.0053 |
| Our DFT code | r2scan+rvv10 | 500 | Lu24Au4Ge4 | 26.215 | 24 | −423644.13014 | −1.947 | 0.0013 |
| Our DFT code | r2scan+rvv10 | 500 | Lu24Au4Ge4 | 26.338 | 24 | −423642.94784 | −2.387 | 0.0032 |
| Our DFT code | r2scan+rvv10 | 500 | Lu24Au4Ge4 | 26.376 | 24 | −423642.95222 | −2.336 | 0.0050 |
| Our DFT code | r2scan+rvv10 | 500 | Lu24Au4Ge4 | 26.342 | 24 | −423642.95287 | −2.300 | 0.0064 |
| Our DFT code | r2scan+rvv10 | 500 | Lu24Au4Ge4 | 26.426 | 24 | −423641.65455 | −2.624 | 0.0088 |
| Our DFT code | r2scan+rvv10 | 500 | Lu24Au4Ge4 | 26.488 | 24 | −423641.67455 | −2.472 | 0.0053 |
| Our DFT code | r2scan+rvv10 | 500 | Lu24Au4Ge4 | 26.475 | 24 | −423641.67512 | −2.384 | 0.0019 |
| Our DFT code | r2scan+rvv10 | 500 | Lu24Au4Ge4 | 26.563 | 24 | −423641.13851 | −2.300 | 0.0033 |
| Our DFT code | r2scan+rvv10 | 500 | Lu24Au4Ge4 | 26.149 | 24 | −423641.16307 | −1.664 | 0.0034 |
| Our DFT code | r2scan+rvv10 | 500 | Lu24Au4Ge4 | 26.222 | 24 | −423641.16447 | −1.718 | 0.0039 |
| Our DFT code | r2scan+rvv10 | 500 | Lu24Au4Ge4 | 26.233 | 24 | −423641.16439 | −1.783 | 0.0010 |
| Our DFT code | r2scan+rvv10 | 500 | Lu24Au4Ge4 | 26.218 | 24 | −423641.16457 | −1.747 | 0.0019 |
| Our DFT code | r2scan+rvv10 | 500 | Lu24Au4Ge4 | 26.414 | 24 | −423642.31682 | −2.370 | 0.0079 |
| Our DFT code | r2scan+rvv10 | 500 | Lu24Au4Ge4 | 26.402 | 24 | −423642.31777 | −2.381 | 0.0086 |
| Our DFT code | r2scan+rvv10 | 500 | Lu24Au4Ge4 | 26.525 | 24 | −423641.48583 | −2.564 | 0.0029 |
| Our DFT code | r2scan+rvv10 | 500 | Lu24Au4Ge4 | 25.833 | 24 | −423641.56986 | −1.192 | 0.0029 |
| Our DFT code | r2scan+rvv10 | 500 | Lu24Au4Ge4 | 25.925 | 24 | −423641.57177 | −1.462 | 0.0065 |
| Our DFT code | r2scan+rvv10 | 500 | Lu24Au4Ge4 | 25.971 | 24 | −423641.57263 | −1.479 | 0.0032 |
| Our DFT code | r2scan+rvv10 | 500 | Lu24Au4Ge4 | 25.933 | 24 | −423641.57282 | −1.436 | 0.0074 |
| Our DFT code | r2scan+rvv10 | 500 | Lu24Au4Ge4 | 26.373 | 24 | −423642.63784 | −2.342 | 0.0055 |
